# Thermal expansion and heat capacity: Li4Fe2SnBr14, polymorph S27

The nominal charges in Li4Fe2SnBr14 are Li +1, Fe +3, Sn +4 and Br -1.

Thermal expansion and heat capacity of polymorph S27, from harmonic phonons in the learned potential
| At 300 K | Value | Error bar | The bar covers |
| --- | --- | --- | --- |
| Volume expansion, first order (10⁻⁶/K) | 97.2 | ±5.1 | supercell, mesh and strain; the potential against DFT |
| Grüneisen parameter, αBV/Cv | 1.04 | ±0.04 | supercell, mesh and strain; the potential against DFT |
| Cp (J/(K mol of atoms)) | 24.57 | ±0.09 | supercell, mesh and strain; the expansion's bar |
| Vibrational entropy (J/(K mol of atoms)) | 38.95 | ±0.26 | supercell, mesh and strain; the potential against DFT |
| Static bulk modulus (GPa) | 16.7 | ±0.3 | supercell, mesh and strain; the potential against DFT |
| Cp (J/(g K)) | 0.375 | ±0.001 | supercell, mesh and strain; the expansion's bar |
| Debye temperature of the hot limit, from the mean square frequency (K) | 302 | not calculated | nothing |

Linear expansion of S27 at 300 K, to first order (10⁻⁶/K)
| Run | Along a | Along b | Along c | Least principal value | Middle | Greatest |
| --- | --- | --- | --- | --- | --- | --- |
| Main | 29.1 | 34.1 | 32.9 | 29.0 | 33.2 | 34.9 |
| Repeated with other settings | 28.1 | 35.5 | 33.5 | 28.1 | 33.8 | 36.7 |

Against temperature
| T (K) | Volume expansion, first order (10⁻⁶/K) | Volume expansion, quasi-harmonic over volume (10⁻⁶/K) | Cp, first order (J/(g K)) | Bulk modulus, quasi-harmonic over volume (GPa) |
| --- | --- | --- | --- | --- |
| 100 | 76.2 | none | 0.269 | none |
| 200 | 92.8 | none | 0.350 | none |
| 300 | 97.2 | none | 0.375 | none |
| 400 | 98.9 | none | 0.387 | none |

Sources of the error bar on the first-order volume expansion of S27, added in quadrature
| Source | Arithmetic | Change (10⁻⁶/K) |
| --- | --- | --- |
| supercell, mesh and strain | 98.52 − 97.17 | 1.35 |
| the potential against DFT | 97.17 × (1.02²/0.99 − 1) | 4.95 |

Limits and warnings
No bar covers anharmonicity beyond the quasi-harmonic level or the functional's error. The test against DFT enters only as overall ratios of the forces in a fixed cell, and strains nothing, so the potential's error can be far over these bars, most of all in the bulk modulus.
For S27 the route over volume gave too little to compare with, so the expansion's bar lacks the two theories' difference, which may be its largest part.
The potential has no spins, so magnetic order, its heat capacity and its coupling to the lattice are left out.
In S27 48% of the rms force at 600 K isn't harmonic, so its values at that temperature and above are rough.
For Li in S27 53% of the rms force isn't harmonic at 300 K, so that element's motion is rough from there.
No separate long-range electric term is added to the phonons, so the splitting of longitudinal from transverse optical modes is missing at Γ and rough near it.
Values above room temperature assume that the phase survives.

Wall time and hardware
The relaxation and the phonons at rest, under strain and at each volume, with their tests, in the learned potential, for S27 (42 atoms in the cell): 30 s on one H100 and 20 CPU cores, both shared with up to five other calculations.
